# A pull to the peak of the stress for F1: SrCoCu3O4

Its self-consistent runs, the preliminary ones and those for corrections included. Energies and band edges depend on the cutoff and k-points, and different programs and functionals share no zero. A gap that is reported also takes in k-points off these meshes
| Program | Functional | Cutoff (eV) | Cell | Å³/atom | k-points | Energy (eV) | Band edges on its mesh (eV) | Pressure (GPa) | Largest force (eV/Å) |
| --- | --- | --- | --- | --- | --- | --- | --- | --- | --- |
| Our DFT code | r2scan+rvv10 (spin) | 500 | Sr2Cu6Co2O8 | 13.492 | 14 | −61697.29297 | 9.8180 10.4308 | −0.103 | 0.0298 |
| Our DFT code | r2scan+rvv10 (spin) | 500 | Sr2Cu6Co2O8 | 13.488 | 24 | −61697.29320 | 9.8247 10.4485 | 0.010 | 0.0069 |
| Our DFT code | r2scan+rvv10 (spin) | 500 | Sr2Cu6Co2O8 | 13.488 | 75 | −61697.29321 | 9.8248 10.4158 | 0.010 | 0.0069 |
| Our DFT code | r2scan+rvv10 (spin) | 500 | Sr2Cu6Co2O8 | 13.488 | 57 | −61697.29322 | 9.8248 10.4158 | 0.010 | 0.0069 |
| Our DFT code | r2scan+rvv10 (spin) | 500 | Sr2Cu6Co2O8 | 13.547 | 46 | −61697.28857 | 9.7592 10.3701 | −0.259 | 0.0017 |
| Our DFT code | r2scan+rvv10 (spin) | 500 | Sr2Cu6Co2O8 | 13.716 | 46 | −61697.27182 | 9.5726 10.1855 | −1.582 | 0.0016 |
| Our DFT code | r2scan+rvv10 (spin) | 500 | Sr2Cu6Co2O8 | 13.639 | 46 | −61697.27918 | 9.6599 10.2657 | −0.935 | 0.0005 |
| Our DFT code | r2scan+rvv10 (spin) | 500 | Sr2Cu6Co2O8 | 13.546 | 46 | −61697.28552 | 9.7778 10.3796 | −0.292 | 0.0017 |
| Our DFT code | r2scan+rvv10 (spin) | 500 | Sr2Cu6Co2O8 | 13.536 | 46 | −61697.28884 | 9.7726 10.3834 | −0.192 | 0.0016 |
| Our DFT code | r2scan+rvv10 (spin) | 500 | Sr2Cu6Co2O8 | 13.672 | 46 | −61697.22669 | 9.6318 10.2938 | −0.776 | 0.0019 |
| Our DFT code | r2scan+rvv10 (spin) | 500 | Sr2Cu6Co2O8 | 13.667 | 46 | −61697.22679 | 9.6381 10.2998 | −0.720 | 0.0015 |
| Our DFT code | r2scan+rvv10 (spin) | 500 | Sr2Cu6Co2O8 | 13.819 | 46 | −61697.04312 | 9.4887 10.2002 | −1.380 | 0.0004 |
| Our DFT code | r2scan+rvv10 (spin) | 500 | Sr2Cu6Co2O8 | 13.818 | 46 | −61697.04337 | 9.4934 10.2032 | −1.351 | 0.0019 |
| Our DFT code | r2scan+rvv10 (spin) | 500 | Sr2Cu6Co2O8 | 13.946 | 46 | −61696.76910 | 9.3799 10.1149 | −1.865 | 0.0011 |
| Our DFT code | r2scan+rvv10 (spin) | 500 | Sr2Cu6Co2O8 | 13.947 | 46 | −61696.76926 | 9.3796 10.1144 | −1.836 | 0.0057 |
| Our DFT code | r2scan+rvv10 (spin) | 500 | Sr2Cu6Co2O8 | 14.053 | 46 | −61696.43481 | 9.2910 10.0199 | −2.171 | 0.0027 |
| Our DFT code | r2scan+rvv10 (spin) | 500 | Sr2Cu6Co2O8 | 14.056 | 46 | −61696.43531 | 9.2939 10.0192 | −2.158 | 0.0057 |
| Our DFT code | r2scan+rvv10 (spin) | 500 | Sr2Cu6Co2O8 | 14.143 | 46 | −61696.06642 | 9.2260 9.9127 | −2.367 | 0.0088 |
| Our DFT code | r2scan+rvv10 (spin) | 500 | Sr2Cu6Co2O8 | 14.153 | 46 | −61696.06659 | 9.2156 9.9025 | −2.386 | 0.0070 |
| Our DFT code | r2scan+rvv10 (spin) | 500 | Sr2Cu6Co2O8 | 14.228 | 46 | −61695.67331 | 9.1597 9.7916 | −2.568 | 0.0020 |
| Our DFT code | r2scan+rvv10 (spin) | 500 | Sr2Cu6Co2O8 | 14.246 | 46 | −61695.67332 | 9.1433 9.7730 | −2.624 | 0.0058 |
| Our DFT code | r2scan+rvv10 (spin) | 500 | Sr2Cu6Co2O8 | 14.319 | 46 | −61695.25315 | 9.1095 9.6419 | −2.847 | 0.0079 |
| Our DFT code | r2scan+rvv10 (spin) | 500 | Sr2Cu6Co2O8 | 14.324 | 46 | −61695.25286 | 9.1005 9.6362 | −2.901 | 0.0047 |
| Our DFT code | r2scan+rvv10 (spin) | 500 | Sr2Cu6Co2O8 | 14.384 | 46 | −61694.79937 | 9.0769 9.4693 | −3.143 | 0.0070 |
| Our DFT code | r2scan+rvv10 (spin) | 500 | Sr2Cu6Co2O8 | 14.384 | 46 | −61694.79943 | 9.0703 9.4683 | −3.222 | 0.0085 |
| Our DFT code | r2scan+rvv10 (spin) | 500 | Sr2Cu6Co2O8 | 14.425 | 46 | −61695.69949 |  | −1.917 | 0.0066 |
| Our DFT code | r2scan+rvv10 (spin) | 500 | Sr2Cu6Co2O8 | 14.151 | 46 | −61695.99405 |  | −1.768 | 0.0018 |
| Our DFT code | r2scan+rvv10 (spin) | 500 | Sr2Cu6Co2O8 | 13.706 | 46 | −61696.16256 |  | −0.266 | 0.0077 |
| Our DFT code | r2scan+rvv10 (spin) | 500 | Sr2Cu6Co2O8 | 13.582 | 46 | −61696.20224 |  | 0.125 | 0.0075 |
| Our DFT code | r2scan+rvv10 (spin) | 500 | Sr2Cu6Co2O8 | 13.564 | 46 | −61696.20394 |  | 0.300 | 0.0012 |
| Our DFT code | r2scan+rvv10 (spin) | 500 | Sr2Cu6Co2O8 | 13.551 | 46 | −61696.20402 |  | 0.382 | 0.0033 |
| Our DFT code | r2scan+rvv10 (spin) | 500 | Sr2Cu6Co2O8 | 14.356 | 46 | −61695.03030 | 9.0840 9.5533 | −3.050 | 0.0053 |
| Our DFT code | r2scan+rvv10 (spin) | 500 | Sr2Cu6Co2O8 | 14.407 | 46 | −61694.56293 |  | −3.261 | 0.0016 |
| Our DFT code | r2scan+rvv10 (spin) | 500 | Sr2Cu6Co2O8 | 14.377 | 46 | −61694.56676 |  | −3.129 | 0.0087 |
| Our DFT code | r2scan+rvv10 (spin) | 500 | Sr2Cu6Co2O8 | 14.269 | 46 | −61695.92323 |  | −2.012 | 0.0026 |
| Our DFT code | r2scan+rvv10 (spin) | 500 | Sr2Cu6Co2O8 | 14.057 | 46 | −61696.06538 |  | −1.999 | 0.0060 |
| Our DFT code | r2scan+rvv10 (spin) | 500 | Sr2Cu6Co2O8 | 13.647 | 46 | −61696.15503 |  | −0.166 | 0.0042 |
| Our DFT code | r2scan+rvv10 (spin) | 500 | Sr2Cu6Co2O8 | 13.505 | 46 | −61696.16719 |  | 0.720 | 0.0023 |
| Our DFT code | r2scan+rvv10 (spin) | 500 | Sr2Cu6Co2O8 | 13.502 | 46 | −61696.16834 |  | 0.683 | 0.0045 |
| Our DFT code | r2scan+rvv10 (spin) | 500 | Sr2Cu6Co2O8 | 13.506 | 46 | −61696.16835 |  | 0.649 | 0.0087 |
| Our DFT code | r2scan+rvv10 (spin) | 500 | Sr2Cu6Co2O8 | 13.504 | 46 | −61696.16836 |  | 0.668 | 0.0057 |
| Our DFT code | r2scan+rvv10 (spin) | 500 | Sr2Cu6Co2O8 | 14.371 | 46 | −61694.91565 | 9.0777 9.5186 | −3.137 | 0.0101 |
| Our DFT code | r2scan+rvv10 (spin) | 500 | Sr2Cu6Co2O8 | 14.396 | 46 | −61694.68156 |  | −3.236 | 0.0100 |
| Our DFT code | r2scan+rvv10 (spin) | 500 | Sr2Cu6Co2O8 | 14.381 | 46 | −61694.68185 |  | −3.285 | 0.0107 |
